# The study of a defect in HSE06 for F1-1: Mg2SbP3O12

Its self-consistent runs, the preliminary ones and those for corrections included. Energies and band edges depend on the cutoff and k-points, and different programs and functionals share no zero. A gap that is reported also takes in k-points off these meshes
| Program | Functional | Cutoff (eV) | Cell | Å³/atom | k-points | Energy (eV) | Band edges on its mesh (eV) | Pressure (GPa) | Largest force (eV/Å) |
| --- | --- | --- | --- | --- | --- | --- | --- | --- | --- |
| Our DFT code | r2scan+rvv10 | 500 | Mg4Sb2P6O24 | 10.974 | 14 | −38914.01121 | 5.6115 8.7457 | 0.381 | 0.0859 |
| Our DFT code | r2scan+rvv10 | 500 | Mg4Sb2P6O24 | 11.007 | 14 | −38914.01433 | 5.5717 8.7302 | 0.002 | 0.0079 |
| Our DFT code | r2scan+rvv10 | 500 | Mg4Sb2P6O24 | 11.007 | 61 | −38914.01441 | 5.5745 8.7301 | 0.002 | 0.0078 |
| Our DFT code | r2scan (the frozen core as stored) | 500 | Mg4Sb2P6O24 | 11.007 | 14 | −38929.07176 | 5.5774 8.7493 | 0.895 | 0.0992 |
| Our DFT code | r2scan (the frozen core as stored) | 500 | Mg4Sb2P6O24 | 11.007 | 61 | −38929.07184 | 5.5807 8.7493 | 0.895 | 0.0992 |
| Our DFT code | r2scan (the frozen core as stored) | 500 | Mg4Sb2P6O24 | 11.007 | 61 | −38929.07184 | 5.5807 8.7493 |  |  |
| Our DFT code | hse06 (the frozen core as stored) | 500 | Mg4Sb2P6O24 | 11.007 | 14 | −38845.29284 | 4.7057 9.0309 |  |  |
| Our DFT code | r2scan (the frozen core as stored) | 500 | Mg4Sb2P6O24 | 11.007 | 31 | −38929.07180 | 5.5807 8.7493 | 0.895 | 0.0992 |
| VASP | r2scan | 420 | Mg4Sb2P6O24 | 11.007 | 31 | −353.47626 |  | −3.066 | 0.2289 |
| VASP | r2scan+rvv10 | 420 | Mg4Sb2P6O24 | 11.007 | 31 | −347.81626 |  | −3.993 | 0.1560 |
| Our DFT code | r2scan | 500 | Mg4Sb2P6O24 | 11.007 | 14 | −38929.10563 | 5.5808 8.7545 | 1.010 | 0.0694 |
| Our DFT code | r2scan | 500 | Mg4Sb2P6O24 | 11.007 | 61 | −38929.10571 | 5.5840 8.7545 | 1.011 | 0.0694 |
| Our DFT code | r2scan | 500 | Mg4Sb2P6O24 | 11.007 | 14 | −38929.10563 | 5.5808 8.7545 |  |  |

Its other runs
| Program | Run | Functional | Cutoff or basis | Atoms | k-mesh | Charge | Energy (eV) | Levels round the gap (eV) |
| --- | --- | --- | --- | --- | --- | --- | --- | --- |
| VASP | supercell | pbesol | 300 eV | 108 | one point |  | −765.63297 | 3.363 3.400 5.973 6.083 |
| VASP | supercell | pbesol | 300 eV | 108 | one point | -1 | −769.92236 | 3.298 3.346 5.712 5.793 |
| VASP | supercell | pbesol | 300 eV | 108 | one point | +1 | −776.41804 | 3.133 3.148 3.187 5.623 |
| VASP | supercell | pbesol | 300 eV | 108 | one point | +1 | −776.41737 | 3.134 3.151 3.189 5.611 |
| VASP | supercell | pbesol | 300 eV | 108 | one point | +1 | −773.59050 | 3.278 3.327 4.174 5.641 |
| VASP | supercell | pbesol | 300 eV | 108 | one point |  | −773.23519 | 3.159 3.192 5.639 5.816; 3.206 3.250 3.293 5.638 |
| VASP | supercell | pbesol | 300 eV | 108 | one point |  | −773.23558 | 3.160 3.193 5.647 5.816; 3.206 3.249 3.294 5.647 |
| VASP | supercell | pbesol | 300 eV | 108 | one point |  | −773.23483 | 3.160 3.192 5.649 5.817; 3.206 3.251 3.295 5.649 |
| VASP | supercell | r2scan+rvv10 | 420 eV | 108 | one point |  | −1043.46599 | 2.649 2.683 6.015 6.125 |
| VASP | supercell | r2scan+rvv10 | 420 eV | 108 | one point | -1 | −1031.81984 | 2.577 2.622 5.290 5.642 |
| VASP | supercell | r2scan+rvv10 | 420 eV | 108 | one point | +1 | −1034.00971 | 2.574 2.627 3.986 5.220 |
| VASP | supercell | r2scan+rvv10 | 420 eV | 108 | one point |  | −1034.43962 | 2.422 2.476 5.229 5.583; 2.504 2.578 2.619 5.225 |
| VASP | supercell distorted for a carrier | pbesol | 300 eV | 108 | one point | -1 | −769.14539 | 4.034 4.715 5.713 5.853 |
| VASP | supercell distorted for a carrier | pbesol | 300 eV | 108 | one point | -1 | −768.96956 | 4.402 4.936 5.653 5.767 |
| VASP | supercell distorted for a carrier | pbesol | 300 eV | 108 | one point | -1 | −769.06209 | 4.010 4.750 5.665 5.833 |
| VASP | supercell distorted for a carrier | pbesol | 300 eV | 108 | one point | -1 | −769.03899 | 4.008 4.792 5.721 5.824 |
| VASP | supercell distorted for a carrier | pbesol | 300 eV | 108 | one point | -1 | −769.08230 | 3.883 4.770 5.701 5.842 |
| VASP | supercell distorted for a carrier | r2scan+rvv10 | 420 eV | 108 | one point | -1 | −1030.74601 | 3.911 4.418 5.680 5.726 |
| VASP | supercell distorted for a carrier | r2scan+rvv10 | 420 eV | 108 | one point | -1 | −1030.83343 | 3.375 4.274 5.457 5.729 |
| VASP | supercell | pbesol | 300 eV | 108 | one point | -1 | −769.92076 | 3.292 3.339 5.714 5.795 |
| VASP | supercell | pbesol | 300 eV | 108 | one point | -1 | −769.92296 | 3.295 3.342 5.710 5.793 |
| VASP | supercell | pbesol | 300 eV | 108 | one point |  | −765.63192 | 3.364 3.401 5.972 6.082 |
| VASP | supercell | hse06 | 420 eV | 108 | one point | -1 | −929.41547 | 1.691 1.739 5.705 6.002 |
| VASP | supercell | hse06 | 420 eV | 108 | one point |  | −923.72996 | 1.760 1.797 6.309 6.418 |
| VASP | supercell | hse06 | 420 eV | 108 | one point |  | −931.54872 | 1.657 1.696 5.672 5.958; 1.660 1.693 2.917 5.673 |
